# Self-consistent phonons for S1: GdTlSnS4

Its self-consistent runs, the preliminary ones and those for corrections included. Energies and band edges depend on the cutoff and k-points, and different programs and functionals share no zero. A gap that is reported also takes in k-points off these meshes
| Program | Functional | Cutoff (eV) | Cell | Å³/atom | k-points | Energy (eV) | Band edges on its mesh (eV) | Pressure (GPa) | Largest force (eV/Å) |
| --- | --- | --- | --- | --- | --- | --- | --- | --- | --- |
| Our DFT code | r2scan+rvv10 (spin) | 500 | Tl4Gd4Sn4S16 | 24.249 | 8 | −121860.20080 | 7.5906 8.8014 | 0.074 | 0.1288 |
| Our DFT code | r2scan+rvv10 (spin) | 500 | Tl4Gd4Sn4S16 | 24.254 | 8 | −121860.21143 | 7.5866 8.7894 | 0.001 | 0.0025 |
| Our DFT code | r2scan+rvv10 (spin) | 500 | Tl4Gd4Sn4S16 | 24.254 | 18 | −121860.21905 | 7.5863 8.7888 | −0.004 | 0.0039 |
| Our DFT code | r2scan+rvv10 (spin) | 500 | Tl4Gd4Sn4S16 | 24.254 | 8 | −121860.21960 | 7.5413 9.0207 | −0.004 | 0.0043 |
| Our DFT code | r2scan+rvv10 (spin) | 500 | Tl8Gd8Sn8S32 | 24.982 | 4 | −243712.41577 | 7.8911 8.3014 | −0.037 | 3.9954 |
| Our DFT code | r2scan+rvv10 (spin) | 500 | Tl8Gd8Sn8S32 | 24.982 | 4 | −243713.84209 | 7.5594 8.4412 | −0.544 | 2.6500 |
| Our DFT code | r2scan+rvv10 (spin) | 500 | Tl8Gd8Sn8S32 | 24.982 | 4 | −243713.68139 | 7.3866 8.3611 | −1.022 | 2.6020 |
| Our DFT code | r2scan+rvv10 (spin) | 500 | Tl8Gd8Sn8S32 | 24.982 | 4 | −243713.66974 | 7.4278 8.4769 | −0.131 | 4.2323 |
| Our DFT code | r2scan+rvv10 (spin) | 500 | Tl8Gd8Sn8S32 | 24.982 | 4 | −243712.39462 | 7.3393 8.3093 | −0.507 | 3.4201 |
| Our DFT code | r2scan+rvv10 (spin) | 500 | Tl8Gd8Sn8S32 | 24.982 | 4 | −243713.02172 | 7.4190 8.3819 | −0.664 | 3.3154 |
| Our DFT code | r2scan+rvv10 (spin) | 500 | Tl8Gd8Sn8S32 | 24.982 | 4 | −243713.55562 | 7.4100 8.3401 | −1.254 | 3.3047 |
| Our DFT code | r2scan+rvv10 (spin) | 500 | Tl8Gd8Sn8S32 | 24.982 | 4 | −243714.08050 | 7.4278 8.6116 | −0.497 | 3.5544 |
| Our DFT code | r2scan+rvv10 (spin) | 500 | Tl8Gd8Sn8S32 | 24.982 | 4 | −243714.43970 | 7.2950 8.4793 | −0.685 | 3.3713 |
| Our DFT code | r2scan+rvv10 (spin) | 500 | Tl8Gd8Sn8S32 | 24.982 | 4 | −243713.44235 | 7.4938 8.5045 | 0.177 | 2.3372 |
| Our DFT code | r2scan+rvv10 (spin) | 500 | Tl8Gd8Sn8S32 | 24.982 | 4 | −243713.13414 | 7.3511 8.5050 | 0.054 | 3.6058 |
| Our DFT code | r2scan+rvv10 (spin) | 500 | Tl8Gd8Sn8S32 | 24.982 | 4 | −243712.54497 | 7.4636 8.4115 | −0.302 | 4.2492 |
| Our DFT code | r2scan+rvv10 (spin) | 500 | Tl8Gd8Sn8S32 | 24.982 | 4 | −243713.76620 | 7.4970 8.4690 | 0.338 | 3.8203 |
| Our DFT code | r2scan+rvv10 (spin) | 500 | Tl8Gd8Sn8S32 | 24.982 | 4 | −243712.76692 | 7.5220 8.3089 | −0.756 | 2.7808 |
